# Searches of neighbouring compositions: TlAgAs3AuO9

DFT here is VASP in r²SCAN+rVV10. “The potential” is a learned interatomic potential.

Tl2AgAs4AuO12, as DFT relaxed it:
C2; a 27.061, b 4.870, c 8.443, α 90.0, β 93.4, γ 90.0
Tl 4c 0.460 0.515 0.654
Tl 4c 0.041 0.519 0.835
Ag 4c 0.238 0.047 0.367
As 4c 0.363 0.011 0.803
As 4c 0.359 0.019 0.473
As 4c 0.358 0.517 0.311
As 4c 0.363 0.519 0.972
Au 4c 0.249 0.685 0.096
O 4c 0.324 0.651 0.130
O 4c 0.180 0.209 0.555
O 4c 0.320 0.208 0.323
O 4c 0.177 0.640 0.364
O 4c 0.175 0.699 0.053
O 4c 0.325 0.700 0.820
O 4c 0.102 0.902 0.850
O 4c 0.400 0.900 0.643
O 4c 0.099 0.819 0.158
O 4c 0.398 0.327 0.455
O 4c 0.103 0.326 0.662
O 4c 0.402 0.823 0.954
Tl has 3 O at 2.47–2.50 Å; Ag has 5 O at 2.39–2.81 Å; As has 6 O at 1.81–1.88 Å; Au has 2 O at 2.02–2.03 Å.

The relaxation of Tl2AgAs4AuO12 on the coarser k-mesh, printed by the script:
step   energy/eV  volume/Å³  force/(eV/Å)  pressure/GPa  cycles
   1  -644.60994    553.744        0.4564         2.914      11
   2  -644.61626     562.08        0.4512         2.324      15
   3  -644.72333    557.695        0.1245         0.787      15
   4  -644.73598     555.35        0.0381         0.097      13

VASP's OSZICAR for Tl2AgAs4AuO12, on the final 5×3×2 k-mesh:
       N       E                     dE             d eps       ncg     rms          rms(c)
DAV:   1    -0.644727608439E+03   -0.64473E+03   -0.88126E+00 11320   0.185E+01    0.506E+00
DAV:   2    -0.644756553874E+03   -0.28945E-01   -0.91652E-01 13264   0.581E+00    0.343E+00
DAV:   3    -0.644744072941E+03    0.12481E-01   -0.18146E-01 13008   0.358E+00    0.770E-01
DAV:   4    -0.644741133159E+03    0.29398E-02   -0.49145E-02 11656   0.162E+00    0.344E-01
DAV:   5    -0.644740289368E+03    0.84379E-03   -0.16030E-02 13832   0.972E-01    0.116E-01
DAV:   6    -0.644740522298E+03   -0.23293E-03   -0.35151E-03 11424   0.510E-01    0.694E-02
DAV:   7    -0.644740649400E+03   -0.12710E-03   -0.11259E-03 12224   0.279E-01    0.368E-02
DAV:   8    -0.644740702306E+03   -0.52906E-04   -0.48445E-04 11216   0.182E-01    0.192E-02
DAV:   9    -0.644740740728E+03   -0.38422E-04   -0.42675E-04  8400   0.880E-02    0.120E-02
DAV:  10    -0.644740744843E+03   -0.41144E-05   -0.17906E-05  6288   0.478E-02
   1 F= -.64474074E+03 E0= -.64474074E+03  d E =-.177729E-48

TlAgAs4Au2O12, as DFT relaxed it:
P1; a 4.895, b 7.141, c 8.461, α 65.1, β 78.2, γ 75.9
Tl 0.387 0.311 0.666
Ag 0.571 0.836 0.169
As 0.045 0.838 0.666
As 0.559 0.675 0.825
As 0.548 0.347 0.155
As 0.044 0.172 0.331
Au 0.057 0.017 0.988
Au 0.070 0.659 0.344
O 0.921 0.590 0.747
O 0.096 0.112 0.552
O 0.180 0.811 0.868
O 0.411 0.717 0.630
O 0.481 0.407 0.937
O 0.682 0.924 0.746
O 0.412 0.099 0.247
O 0.623 0.613 0.053
O 0.682 0.302 0.356
O 0.924 0.213 0.119
O 0.982 0.894 0.435
O 0.175 0.429 0.245
Tl has 6 O at 2.66–2.82 Å; Ag has 2 O at 2.15–2.16 Å; As has 6 O at 1.79–1.91 Å; Au has 2 O at 2.03–2.05 Å.

The relaxation of TlAgAs4Au2O12 on the coarser k-mesh, printed by the script:
step   energy/eV  volume/Å³  force/(eV/Å)  pressure/GPa  cycles
   1  -317.30115    254.022        0.4343         3.491      11
   2  -317.36374    257.892        0.0403         0.302      13
   3  -317.36425    258.531         0.019        -0.013      13

VASP's OSZICAR for TlAgAs4Au2O12, on the final 5×4×3 k-mesh:
       N       E                     dE             d eps       ncg     rms          rms(c)
DAV:   1    -0.317345218541E+03   -0.31735E+03   -0.44539E+00 11652   0.191E+01    0.613E+00
DAV:   2    -0.317364792636E+03   -0.19574E-01   -0.45289E-01 12540   0.632E+00    0.402E+00
DAV:   3    -0.317367824660E+03   -0.30320E-02   -0.11223E-01 13852   0.384E+00    0.476E-01
DAV:   4    -0.317364418704E+03    0.34060E-02   -0.23951E-02 13476   0.177E+00    0.192E-01
DAV:   5    -0.317364561154E+03   -0.14245E-03   -0.76641E-03 14524   0.631E-01    0.670E-02
DAV:   6    -0.317364591475E+03   -0.30321E-04   -0.95809E-04 12708   0.281E-01    0.335E-02
DAV:   7    -0.317364623260E+03   -0.31784E-04   -0.14014E-04 12540   0.160E-01    0.174E-02
DAV:   8    -0.317364631469E+03   -0.82087E-05   -0.76472E-05  9508   0.754E-02    0.536E-03
DAV:   9    -0.317364634621E+03   -0.31526E-05   -0.69809E-06  6732   0.320E-02
   1 F= -.31736463E+03 E0= -.31736463E+03  d E =-.108117E-17

AsAuO4, as DFT relaxed it:
C2/c; a 8.082, b 5.454, c 7.927, α 90.0, β 94.9, γ 90.0
As 4e 0.500 0.566 0.250
Au 4c 0.250 0.750 0.500
O 8f 0.521 0.742 0.075
O 8f 0.822 0.898 0.223
As has 4 O at 1.70–1.71 Å; Au has 4 O at 1.98–2.00 Å.

The relaxation of AsAuO4 on the coarser k-mesh, printed by the script:
step   energy/eV  volume/Å³  force/(eV/Å)  pressure/GPa  cycles
   1  -183.27797    184.121        0.0704        -0.649       9
   2  -183.29916    180.446        0.0817        -0.183      12
   3  -183.31528    177.603        0.0772        -0.035      12
   4  -183.32225    174.981        0.0806         0.067      12
   5  -183.32321    174.509        0.0302         0.054      10
   6  -183.32353    174.563        0.0053        -0.029      10
   7  -183.32374    173.965        0.0172        -0.095      11
   8  -183.32396     174.08        0.0073         0.019      10

VASP's OSZICAR for AsAuO4, on the final 5×5×3 k-mesh:
       N       E                     dE             d eps       ncg     rms          rms(c)
DAV:   1    -0.183315350118E+03   -0.18332E+03   -0.25177E+00  5472   0.185E+01    0.631E+00
DAV:   2    -0.183321996835E+03   -0.66467E-02   -0.21203E-01  5952   0.421E+00    0.358E+00
DAV:   3    -0.183323723131E+03   -0.17263E-02   -0.24566E-02  6416   0.189E+00    0.994E-01
DAV:   4    -0.183323849703E+03   -0.12657E-03   -0.19259E-03  6472   0.454E-01    0.275E-01
DAV:   5    -0.183323720825E+03    0.12888E-03   -0.54591E-04  6552   0.382E-01    0.969E-02
DAV:   6    -0.183323741094E+03   -0.20269E-04   -0.15529E-04  5392   0.158E-01    0.623E-02
DAV:   7    -0.183323742029E+03   -0.93502E-06   -0.10226E-05  3776   0.328E-02
   1 F= -.18332374E+03 E0= -.18332374E+03  d E =-.759278E-22

As2O5, as DFT relaxed it:
P212121; a 4.629, b 8.478, c 8.659, α 90.0, β 90.0, γ 90.0
As 4a 0.884 0.033 0.716
As 4a 0.878 0.652 0.098
O 4a 0.053 0.504 0.976
O 4a 0.207 0.725 0.752
O 4a 0.899 0.316 0.456
O 4a 0.134 0.607 0.257
O 4a 0.673 0.478 0.167
As has 4 or 6 O at 1.68–1.85 Å.

The relaxation of As2O5 on the coarser k-mesh, printed by the script:
step   energy/eV  volume/Å³  force/(eV/Å)  pressure/GPa  cycles
   1  -264.61641    344.023        0.0732        -1.025       8
   2   -264.6367    339.854        0.0317        -0.042      11

VASP's OSZICAR for As2O5, on the final 5×3×3 k-mesh:
       N       E                     dE             d eps       ncg     rms          rms(c)
DAV:   1    -0.264626109903E+03   -0.26463E+03   -0.55939E+00  4526   0.176E+01    0.230E+00
DAV:   2    -0.264644916219E+03   -0.18806E-01   -0.46061E-01  4824   0.347E+00    0.118E+00
DAV:   3    -0.264641349304E+03    0.35669E-02   -0.58325E-02  5150   0.146E+00    0.396E-01
DAV:   4    -0.264640669723E+03    0.67958E-03   -0.53523E-03  5192   0.626E-01    0.210E-01
DAV:   5    -0.264640515203E+03    0.15452E-03   -0.16629E-03  6344   0.283E-01    0.289E-02
DAV:   6    -0.264640549535E+03   -0.34332E-04   -0.17764E-04  4288   0.102E-01    0.149E-02
DAV:   7    -0.264640570143E+03   -0.20608E-04   -0.29048E-05  3704   0.385E-02    0.744E-03
DAV:   8    -0.264640570000E+03    0.14254E-06   -0.75452E-06  2496   0.214E-02
   1 F= -.26464057E+03 E0= -.26464057E+03  d E =-.616448E-33

The lowest states of the two searches for TlAg2As5Au2O15, in the potential:
group  atoms  Å³/atom  meV/atom
P1        50    12.56       0.0
P1        50    12.53       0.1
P1        50    12.55       0.2
P1        50    12.53       1.1
P1        50    12.54       1.1
P1        50    12.53       1.8
P1        50    12.62       2.9
P1        50    12.55       3.5
P1        50    12.54       3.5
P1        50    12.52       3.5
P1        50    12.52       4.0
P1        50    12.65       4.1

The lowest of them:
P1; a 8.407, b 8.508, c 9.334, α 88.0, β 73.0, γ 79.7
Tl 0.347 0.938 0.410
Tl 0.438 0.449 0.982
Ag 0.615 0.037 0.591
Ag 0.102 0.803 0.301
Ag 0.672 0.609 0.104
Ag 0.882 0.196 0.684
As 0.269 0.797 0.795
As 0.932 0.801 0.795
As 0.861 0.602 0.596
As 0.526 0.594 0.601
As 0.468 0.396 0.405
As 0.133 0.400 0.398
As 0.067 0.201 0.194
As 0.730 0.196 0.203
As 0.661 0.002 0.994
As 0.335 0.004 0.993
Au 0.244 0.189 0.689
Au 0.748 0.813 0.311
Au 0.046 0.597 0.089
Au 0.951 0.401 0.900
O 0.260 0.356 0.531
O 0.131 0.837 0.677
O 0.544 0.182 0.360
O 0.231 0.017 0.841
O 0.856 0.012 0.845
O 0.155 0.194 0.349
O 0.870 0.161 0.317
O 0.733 0.642 0.466
O 0.143 0.991 0.146
O 0.839 0.812 0.642
O 0.457 0.811 0.643
O 0.764 0.981 0.152
O 0.467 0.959 0.117
O 0.332 0.436 0.282
O 0.739 0.791 0.944
O 0.435 0.607 0.447
O 0.059 0.611 0.450
O 0.359 0.795 0.947
O 0.061 0.764 0.928
O 0.932 0.238 0.066
O 0.337 0.587 0.753
O 0.035 0.420 0.240
O 0.654 0.408 0.247
O 0.961 0.583 0.750
O 0.666 0.561 0.717
O 0.532 0.049 0.867
O 0.936 0.392 0.543
O 0.639 0.206 0.050
O 0.255 0.215 0.042
O 0.562 0.382 0.556
Tl has 6 O at 2.61–2.93 Å; Ag has 2 or 5 O at 2.12–2.91 Å; As has 6 O at 1.78–1.93 Å; Au has 2 O at 2.00–2.04 Å.

The lowest states of the two searches for Tl2AgAs5Au2O15, in the potential:
group  atoms  Å³/atom  meV/atom
P-1       50    13.21       0.0
P-1       50    13.22       0.0
P1        50    12.98       0.4
P1        50    12.98       0.4
P1        50    12.94       0.6
P1        50    12.93       1.3
P-1       50    12.76       1.6
P1        50    13.10       2.4
P1        50    12.94       2.7
P1        50    12.97       3.0
P1        50    12.93       3.4
P1        50    12.93       3.8

The lowest of them:
P-1; a 8.449, b 8.746, c 9.506, α 90.7, β 107.1, γ 99.5
Tl 2i 0.379 0.979 0.110
Tl 2i 0.942 0.239 0.276
Ag 2i 0.210 0.211 0.074
As 2i 0.868 0.409 0.891
As 2i 0.333 0.998 0.499
As 2i 0.466 0.586 0.106
As 2i 0.935 0.216 0.690
As 2i 0.258 0.213 0.686
Au 2i 0.700 0.395 0.396
Au 2i 0.345 0.377 0.381
O 2i 0.440 0.387 0.044
O 2i 0.143 0.992 0.352
O 2i 0.463 0.022 0.376
O 2i 0.730 0.367 0.004
O 2i 0.051 0.390 0.046
O 2i 0.755 0.993 0.351
O 2i 0.039 0.579 0.259
O 2i 0.738 0.218 0.533
O 2i 0.062 0.248 0.564
O 2i 0.334 0.542 0.233
O 2i 0.662 0.574 0.261
O 2i 0.356 0.216 0.533
O 2i 0.834 0.205 0.836
O 2i 0.545 0.787 0.170
O 2i 0.866 0.820 0.189
Tl has 3 or 6 O at 2.33–3.02 Å; Ag has 3 O at 2.20–2.39 Å; As has 6 O at 1.78–1.89 Å; Au has 2 O at 2.02–2.05 Å; Tl–Ag contacts of 2.64 Å.

The lowest states of the two searches for Tl2Ag2As5AuO15, in the potential:
group  atoms  Å³/atom  meV/atom
P1        50    13.17       0.0
P1        50    13.13       2.3
P1        50    13.17       2.5
P1        50    13.17       2.5
P1        50    13.15       3.3
P1        50    13.20       4.0
P-1       50    13.21       4.1
C2        50    12.67       7.4
P1        50    13.16       8.0
P1        50    13.11       8.8
P1        50    13.11       9.0
P1        50    13.16       9.1

The lowest of them:
P1; a 8.430, b 8.839, c 9.380, α 90.3, β 106.2, γ 100.6
Tl 0.787 0.790 0.405
Tl 0.345 0.023 0.582
Tl 0.454 0.578 0.021
Tl 0.184 0.615 0.225
Ag 0.600 0.014 0.379
Ag 0.101 0.199 0.702
Ag 0.691 0.406 0.903
Ag 0.001 0.835 0.189
As 0.926 0.212 0.199
As 0.861 0.393 0.409
As 0.134 0.590 0.616
As 0.063 0.804 0.808
As 0.328 0.014 0.997
As 0.262 0.209 0.195
As 0.526 0.398 0.411
As 0.463 0.593 0.612
As 0.729 0.805 0.800
As 0.655 0.017 0.994
Au 0.046 0.419 0.918
Au 0.743 0.184 0.685
O 0.122 0.171 0.311
O 0.864 0.829 0.677
O 0.833 0.193 0.354
O 0.846 0.012 0.140
O 0.152 0.794 0.656
O 0.138 0.013 0.841
O 0.330 0.559 0.739
O 0.060 0.256 0.068
O 0.033 0.585 0.770
O 0.054 0.385 0.561
O 0.356 0.220 0.044
O 0.340 0.413 0.256
O 0.525 0.978 0.118
O 0.264 0.627 0.491
O 0.229 0.005 0.147
O 0.252 0.806 0.954
O 0.561 0.603 0.460
O 0.540 0.802 0.650
O 0.728 0.351 0.539
O 0.461 0.050 0.870
O 0.434 0.389 0.564
O 0.445 0.197 0.352
O 0.757 0.022 0.837
O 0.735 0.223 0.046
O 0.926 0.777 0.928
O 0.667 0.437 0.296
O 0.636 0.813 0.949
O 0.653 0.595 0.766
O 0.957 0.413 0.255
O 0.942 0.595 0.466
Tl has 3 or 4 O at 2.33–2.94 Å; Ag has 2 or 3 O at 2.12–2.38 Å; As has 6 O at 1.79–1.92 Å; Au has 2 O at 2.02 Å; Tl–Ag contacts of 2.66–2.72 Å.

The lowest states of the two searches for TlAgAs4Au2O12, in the potential:
group  atoms  Å³/atom  meV/atom
P1        20    12.70       0.0
P1        20    12.70       0.0
P1        20    12.71       0.7
P1        20    12.71       0.7
P1        40    12.80       3.0
C2/m      40    12.61       3.6
P1        40    12.69       3.7
P1        40    12.68       3.9
P1        40    12.69       3.9
P1        40    12.70       4.3
P1        40    12.67       4.4
P1        40    12.69       4.5

The lowest of them:
P1; a 4.869, b 7.098, c 8.405, α 65.2, β 78.2, γ 75.9
Tl 0.390 0.309 0.667
Ag 0.572 0.834 0.172
As 0.045 0.839 0.666
As 0.558 0.675 0.825
As 0.547 0.347 0.155
As 0.044 0.173 0.330
Au 0.056 0.019 0.986
Au 0.071 0.657 0.345
O 0.920 0.591 0.747
O 0.095 0.111 0.551
O 0.180 0.812 0.868
O 0.411 0.718 0.630
O 0.481 0.408 0.937
O 0.682 0.923 0.746
O 0.410 0.101 0.246
O 0.621 0.613 0.052
O 0.683 0.302 0.355
O 0.922 0.212 0.119
O 0.985 0.894 0.434
O 0.176 0.428 0.246
Tl has 6 O at 2.64–2.82 Å; Ag has 2 O at 2.14–2.16 Å; As has 6 O at 1.78–1.90 Å; Au has 2 O at 2.02–2.04 Å.

The lowest of them:
C2; a 8.475, b 4.898, c 12.811, α 90.0, β 104.7, γ 90.0
Tl 2a 0.000 0.117 0.000
Ag 4c 0.168 0.803 0.500
As 4c 0.243 0.116 0.753
As 4c 0.574 0.123 0.753
Au 2b 0.500 0.804 0.500
O 4c 0.813 0.808 0.332
O 4c 0.439 0.003 0.831
O 4c 0.124 0.741 0.332
O 4c 0.742 0.924 0.828
O 4c 0.437 0.807 0.337
O 4c 0.131 0.927 0.831
Tl has 6 O at 2.82–2.84 Å; Ag has 2 O at 2.11 Å; As has 6 O at 1.79–1.92 Å; Au has 2 O at 2.02 Å.

The lowest states of the two searches for Tl2AgAs4AuO12, in the potential:
group  atoms  Å³/atom  meV/atom
C2        40    13.84       0.0
P-1       40    13.84       0.8
P-1       40    13.84       0.8
P1        40    13.91       1.1
P1        40    13.91       1.1
P-1       40    13.84       1.4
P1        40    13.87       4.1
P1        40    13.87       4.1
P1        40    13.93       4.1
P1        40    13.93       4.2
P1        40    13.84       5.1
P1        40    13.84       5.1

The lowest of them:
C2; a 27.277, b 4.843, c 8.397, α 90.0, β 93.3, γ 90.0
Tl 4c 0.457 0.515 0.653
Tl 4c 0.043 0.519 0.836
Ag 4c 0.238 0.052 0.366
As 4c 0.361 0.012 0.802
As 4c 0.358 0.019 0.472
As 4c 0.357 0.517 0.310
As 4c 0.362 0.519 0.971
Au 4c 0.250 0.682 0.096
O 4c 0.323 0.648 0.130
O 4c 0.180 0.209 0.556
O 4c 0.320 0.209 0.324
O 4c 0.177 0.638 0.365
O 4c 0.176 0.700 0.055
O 4c 0.325 0.702 0.821
O 4c 0.104 0.901 0.851
O 4c 0.398 0.900 0.643
O 4c 0.101 0.819 0.159
O 4c 0.396 0.327 0.455
O 4c 0.105 0.325 0.663
O 4c 0.399 0.825 0.955
Tl has 3 O at 2.46–2.49 Å; Ag has 5 O at 2.37–2.83 Å; As has 6 O at 1.80–1.86 Å; Au has 2 O at 2.01–2.02 Å.
